# Tests for magnetic moments: Ca9Ge4Kr5O27

The nominal charges in Ca9Ge4Kr5O27 are Ca +2, Ge +4, Kr +4 and O -2.

Our DFT code, spin-polarised r²SCAN, polymorph F1 (state F1-1), seeded moments: parallel (some lines and columns)
Crystal: 45 atoms, lattice volume = 809.943 Å³
Starting moments: Σ|m| = 6.95 μB on 11 of 45 sites
SCF iter   1: F=-63709.435417 eV  dr2=4.40e2  M=0.639 μB ∫|m|=1.512 μB
SCF iter   2: F=-64025.851735 eV  dr2=7.73e1  M=4.881 μB ∫|m|=5.136 μB
SCF iter  13: F=-64081.450838 eV  dr2=6.69e-1  M=8.000 μB ∫|m|=8.390 μB
SCF iter  25: F=-64081.730116 eV  dr2=1.85e-6  M=8.000 μB ∫|m|=8.398 μB
SCF converged after 25 iterations
Magnetization: 8.0000 μB (178.0000 up, 170.0000 down)
Absolute magnetization: 8.4072 μB (∫|ρ↑−ρ↓|, with the PAW one-centre terms)
E sigma→0 (E₀):  -64081.730116 eV

Our DFT code, spin-polarised r²SCAN, polymorph S3, seeded moments: parallel (some lines and columns)
Crystal: 45 atoms, lattice volume = 819.556 Å³
Starting moments: Σ|m| = 7 μB on 11 of 45 sites
SCF iter   1: F=-63633.125415 eV  dr2=5.13e2  M=1.315 μB ∫|m|=2.015 μB
SCF iter   2: F=-64022.009791 eV  dr2=8.18e1  M=4.523 μB ∫|m|=4.940 μB
SCF iter  12: F=-64081.732038 eV  dr2=1.21e-1  M=8.000 μB ∫|m|=8.389 μB
SCF iter  23: F=-64081.773842 eV  dr2=1.20e-6  M=8.000 μB ∫|m|=8.386 μB
SCF converged after 23 iterations
Magnetization: 8.0000 μB (178.0000 up, 170.0000 down)
Absolute magnetization: 8.3955 μB (∫|ρ↑−ρ↓|, with the PAW one-centre terms)
E sigma→0 (E₀):  -64081.773842 eV

Our DFT code, spin-polarised r²SCAN, polymorph S48, seeded moments: parallel (some lines and columns)
Crystal: 45 atoms, lattice volume = 860.877 Å³
Starting moments: Σ|m| = 6.95 μB on 11 of 45 sites
SCF iter   1: F=-63648.427402 eV  dr2=4.98e2  M=0.886 μB ∫|m|=1.627 μB
SCF iter   2: F=-64033.523107 eV  dr2=6.90e1  M=5.459 μB ∫|m|=5.712 μB
SCF iter  10: F=-64081.482948 eV  dr2=4.06e-1  M=8.000 μB ∫|m|=8.366 μB
SCF iter  18: F=-64081.696140 eV  dr2=1.86e-6  M=8.000 μB ∫|m|=8.389 μB
SCF converged after 18 iterations
Magnetization: 8.0000 μB (178.0000 up, 170.0000 down)
Absolute magnetization: 8.3985 μB (∫|ρ↑−ρ↓|, with the PAW one-centre terms)
E sigma→0 (E₀):  -64081.696140 eV

Our DFT code, spin-polarised r²SCAN, polymorph S53, seeded moments: parallel (some lines and columns)
Crystal: 45 atoms, lattice volume = 882.396 Å³
Starting moments: Σ|m| = 6.97 μB on 11 of 45 sites
SCF iter   1: F=-63651.458884 eV  dr2=4.95e2  M=0.981 μB ∫|m|=1.703 μB
SCF iter   2: F=-64055.049454 eV  dr2=4.28e1  M=5.999 μB ∫|m|=6.142 μB
SCF iter  14: F=-64080.405595 eV  dr2=1.65e0  M=7.653 μB ∫|m|=8.023 μB
SCF iter  26: F=-64081.693016 eV  dr2=1.03e-6  M=8.000 μB ∫|m|=8.390 μB
SCF converged after 26 iterations
Magnetization: 8.0000 μB (178.0000 up, 170.0000 down)
Absolute magnetization: 8.3996 μB (∫|ρ↑−ρ↓|, with the PAW one-centre terms)
E sigma→0 (E₀):  -64081.693016 eV

Our DFT code, spin-polarised r²SCAN, polymorph S66, seeded moments: parallel (some lines and columns)
Crystal: 45 atoms, lattice volume = 838.735 Å³
Starting moments: Σ|m| = 6.98 μB on 11 of 45 sites
SCF iter   1: F=-63523.217467 eV  dr2=6.24e2  M=1.039 μB ∫|m|=1.632 μB
SCF iter   2: F=-64013.949273 eV  dr2=8.99e1  M=3.500 μB ∫|m|=3.759 μB
SCF iter  13: F=-64081.461023 eV  dr2=6.01e-1  M=8.000 μB ∫|m|=8.367 μB
SCF iter  25: F=-64081.744979 eV  dr2=1.97e-6  M=8.000 μB ∫|m|=8.383 μB
SCF converged after 25 iterations
Magnetization: 8.0000 μB (178.0000 up, 170.0000 down)
Absolute magnetization: 8.3925 μB (∫|ρ↑−ρ↓|, with the PAW one-centre terms)
E sigma→0 (E₀):  -64081.744979 eV

Our DFT code, spin-polarised r²SCAN, polymorph S18, seeded moments: parallel (some lines and columns)
Crystal: 45 atoms, lattice volume = 842.861 Å³
Starting moments: Σ|m| = 6.97 μB on 11 of 45 sites
SCF iter   1: F=-63694.295550 eV  dr2=4.54e2  M=0.369 μB ∫|m|=1.459 μB
SCF iter   2: F=-63988.626373 eV  dr2=1.15e2  M=4.053 μB ∫|m|=4.330 μB
SCF iter  12: F=-64081.323618 eV  dr2=3.08e-1  M=7.796 μB ∫|m|=7.981 μB
SCF iter  23: F=-64081.710878 eV  dr2=1.90e-7  M=8.000 μB ∫|m|=8.394 μB
SCF converged after 23 iterations
Magnetization: 8.0000 μB (178.0000 up, 170.0000 down)
Absolute magnetization: 8.4030 μB (∫|ρ↑−ρ↓|, with the PAW one-centre terms)
E sigma→0 (E₀):  -64081.710878 eV

Our DFT code, spin-polarised r²SCAN, polymorph S2, seeded moments: parallel (some lines and columns)
Crystal: 45 atoms, lattice volume = 837.283 Å³
Starting moments: Σ|m| = 6.95 μB on 11 of 45 sites
SCF iter   1: F=-63703.077598 eV  dr2=4.47e2  M=0.925 μB ∫|m|=1.684 μB
SCF iter   2: F=-64074.968317 eV  dr2=2.20e1  M=7.919 μB ∫|m|=7.980 μB
SCF iter   9: F=-64081.754725 eV  dr2=5.21e-3  M=8.000 μB ∫|m|=8.398 μB
SCF iter  16: F=-64081.755738 eV  dr2=9.95e-7  M=8.000 μB ∫|m|=8.396 μB
SCF converged after 16 iterations
Magnetization: 8.0000 μB (178.0000 up, 170.0000 down)
Absolute magnetization: 8.4056 μB (∫|ρ↑−ρ↓|, with the PAW one-centre terms)
E sigma→0 (E₀):  -64081.755738 eV

Our DFT code, spin-polarised r²SCAN, polymorph S4, seeded moments: parallel (some lines and columns)
Crystal: 45 atoms, lattice volume = 820.519 Å³
Starting moments: Σ|m| = 6.96 μB on 11 of 45 sites
SCF iter   1: F=-63669.142827 eV  dr2=4.77e2  M=0.512 μB ∫|m|=1.429 μB
SCF iter   2: F=-64012.419880 eV  dr2=9.13e1  M=4.929 μB ∫|m|=5.256 μB
SCF iter  12: F=-64081.530429 eV  dr2=4.25e-1  M=8.000 μB ∫|m|=8.391 μB
SCF iter  22: F=-64081.696217 eV  dr2=1.27e-6  M=8.000 μB ∫|m|=8.396 μB
SCF converged after 22 iterations
Magnetization: 8.0000 μB (178.0000 up, 170.0000 down)
Absolute magnetization: 8.4060 μB (∫|ρ↑−ρ↓|, with the PAW one-centre terms)
E sigma→0 (E₀):  -64081.696217 eV

Our DFT code, spin-polarised r²SCAN, polymorph S6, seeded moments: parallel (some lines and columns)
Crystal: 45 atoms, lattice volume = 837.391 Å³
Starting moments: Σ|m| = 6.94 μB on 11 of 45 sites
SCF iter   1: F=-63691.994260 eV  dr2=4.58e2  M=0.783 μB ∫|m|=1.591 μB
SCF iter   2: F=-64018.991869 eV  dr2=8.56e1  M=5.015 μB ∫|m|=5.302 μB
SCF iter  26: F=-64081.627359 eV  dr2=1.72e-1  M=8.000 μB ∫|m|=8.316 μB
SCF iter  51: F=-64081.739669 eV  dr2=5.85e-7  M=6.000 μB ∫|m|=8.378 μB
SCF converged after 51 iterations
Magnetization: 6.0000 μB (177.0000 up, 171.0000 down)
Absolute magnetization: 8.3880 μB (∫|ρ↑−ρ↓|, with the PAW one-centre terms)
E sigma→0 (E₀):  -64081.739669 eV

Our DFT code, spin-polarised r²SCAN, polymorph S8, seeded moments: parallel (some lines and columns)
Crystal: 45 atoms, lattice volume = 826.729 Å³
Starting moments: Σ|m| = 6.94 μB on 11 of 45 sites
SCF iter   1: F=-63700.331201 eV  dr2=4.50e2  M=0.814 μB ∫|m|=1.609 μB
SCF iter   2: F=-64007.849795 eV  dr2=9.68e1  M=4.623 μB ∫|m|=4.930 μB
SCF iter  27: F=-64035.960693 eV  dr2=5.02e1  M=2.000 μB ∫|m|=4.717 μB
SCF iter  53: F=-64081.209307 eV  dr2=3.89e-7  M=6.000 μB ∫|m|=7.653 μB
SCF converged after 53 iterations
Magnetization: 6.0000 μB (177.0000 up, 171.0000 down)
Absolute magnetization: 7.7441 μB (∫|ρ↑−ρ↓|, with the PAW one-centre terms)
E sigma→0 (E₀):  -64081.209307 eV

Our DFT code, spin-polarised r²SCAN, polymorph S9, seeded moments: parallel (some lines and columns)
Crystal: 45 atoms, lattice volume = 833.004 Å³
Starting moments: Σ|m| = 6.95 μB on 11 of 45 sites
SCF iter   1: F=-63690.442438 eV  dr2=4.59e2  M=0.518 μB ∫|m|=1.470 μB
SCF iter   2: F=-63974.744528 eV  dr2=1.29e2  M=3.864 μB ∫|m|=4.153 μB
SCF iter  14: F=-64064.787053 eV  dr2=1.72e1  M=6.000 μB ∫|m|=7.263 μB
SCF iter  27: F=-64081.726558 eV  dr2=4.51e-7  M=4.000 μB ∫|m|=8.356 μB
SCF converged after 27 iterations
Magnetization: 4.0000 μB (176.0000 up, 172.0000 down)
Absolute magnetization: 8.3658 μB (∫|ρ↑−ρ↓|, with the PAW one-centre terms)
E sigma→0 (E₀):  -64081.726558 eV
